# A pull to the peak of the stress for Sb: Tl4Bi3Sb13

Its self-consistent runs, the preliminary ones and those for corrections included. Energies and band edges depend on the cutoff and k-points, and different programs and functionals share no zero
| Program | Functional | Cutoff (eV) | Cell | Å³/atom | k-points | Energy (eV) | Pressure (GPa) | Largest force (eV/Å) |
| --- | --- | --- | --- | --- | --- | --- | --- | --- |
| Our DFT code | r2scan+rvv10 | 500 | Sb2 | 30.746 | 44 | −12994.36162 | −0.001 | 0.0000 |
| Our DFT code | r2scan+rvv10 | 500 | Sb2 | 30.771 | 85 | −12994.34952 | 0.001 | 0.0000 |
| Our DFT code | r2scan+rvv10 | 500 | Sb2 | 30.661 | 344 | −12994.34357 | −0.001 | 0.0000 |
| Our DFT code | r2scan+rvv10 | 500 | Sb2 | 30.794 | 670 | −12994.34235 | −0.008 | 0.0007 |
| Our DFT code | r2scan+rvv10 | 500 | Sb2 | 31.232 | 670 | −12994.34059 | −0.693 | 0.0000 |
| Our DFT code | r2scan+rvv10 | 500 | Sb2 | 30.855 | 670 | −12994.34240 | −0.104 | 0.0000 |
| Our DFT code | r2scan+rvv10 | 500 | Sb2 | 31.427 | 670 | −12994.33435 | −0.304 | 0.0004 |
| Our DFT code | r2scan+rvv10 | 500 | Sb2 | 31.454 | 670 | −12994.33437 | −0.343 | 0.0000 |
| Our DFT code | r2scan+rvv10 | 500 | Sb2 | 32.227 | 670 | −12994.31442 | −0.531 | 0.0008 |
| Our DFT code | r2scan+rvv10 | 500 | Sb2 | 32.194 | 670 | −12994.31442 | −0.492 | 0.0000 |
| Our DFT code | r2scan+rvv10 | 500 | Sb2 | 32.903 | 670 | −12994.29201 | −0.545 | 0.0004 |
| Our DFT code | r2scan+rvv10 | 500 | Sb2 | 32.875 | 670 | −12994.29201 | −0.516 | 0.0000 |
| Our DFT code | r2scan+rvv10 | 500 | Sb2 | 33.524 | 670 | −12994.26944 | −0.415 | 0.0004 |
| Our DFT code | r2scan+rvv10 | 500 | Sb2 | 33.620 | 670 | −12994.26955 | −0.507 | 0.0000 |
| Our DFT code | r2scan+rvv10 | 500 | Sb2 | 34.338 | 670 | −12994.24797 | −0.426 | 0.0005 |
| Our DFT code | r2scan+rvv10 | 500 | Sb2 | 34.403 | 670 | −12994.24802 | −0.488 | 0.0000 |
| Our DFT code | r2scan+rvv10 | 500 | Sb2 | 32.539 | 670 | −12994.30329 | −0.524 | 0.0001 |
| Our DFT code | r2scan+rvv10 | 500 | Sb2 | 32.521 | 670 | −12994.30329 | −0.505 | 0.0000 |
